# Phonons of Rb3TlCl6 in DFT: Cs5K5Rb6Tl5Au6Cl18F9

Calculated with VASP (r²SCAN+rVV10) and phonopy.

## The displacements

| Run | Atom | Displacement (Å) | Energy above the undisplaced cell (meV) | Restoring force over displacement (eV/Å²) | Electronic steps |
| --- | --- | --- | --- | --- | --- |
| 1 | Cl 1 | 0.0052 −0.0107 −0.0161 | 0.93 | 4.415 | 10 |
| 2 | Cl 1 | −0.0052 −0.0107 0.0161 | 0.23 | 1.501 | 10 |
| 3 | Cl 1 | −0.0124 0.0000 −0.0157 | 1.18 | 4.963 | 10 |
| 4 | Cl 9 | 0.0052 −0.0107 −0.0161 | 0.32 | 1.483 | 12 |
| 5 | Cl 9 | −0.0052 −0.0107 0.0161 | 0.46 | 3.317 | 10 |
| 6 | Cl 9 | −0.0124 0.0000 −0.0157 | 0.33 | 2.054 | 10 |
| 7 | Cl 17 | 0.0052 −0.0107 −0.0161 | 0.92 | 3.858 | 10 |
| 8 | Cl 17 | −0.0052 −0.0107 0.0161 | 0.73 | 4.028 | 12 |
| 9 | Cl 17 | −0.0124 0.0000 −0.0157 | 0.32 | 2.074 | 12 |
| 10 | Cl 25 | 0.0052 −0.0107 −0.0161 | 1.22 | 5.293 | 10 |
| 11 | Cl 25 | −0.0052 −0.0107 0.0161 | 0.56 | 3.196 | 11 |
| 12 | Cl 25 | −0.0124 0.0000 −0.0157 | 0.72 | 3.273 | 10 |
| 13 | Cl 33 | 0.0052 −0.0107 −0.0161 | 0.63 | 3.421 | 10 |
| 14 | Cl 33 | −0.0052 −0.0107 0.0161 | 0.30 | 1.489 | 10 |
| 15 | Cl 33 | −0.0124 0.0000 −0.0157 | 0.63 | 3.436 | 11 |
| 16 | Cl 41 | 0.0052 −0.0107 −0.0161 | 0.81 | 3.437 | 10 |
| 17 | Cl 41 | −0.0052 −0.0107 0.0161 | 0.38 | 1.557 | 10 |
| 18 | Cl 41 | −0.0124 0.0000 −0.0157 | 0.62 | 2.479 | 11 |
| 19 | Rb 49 | 0.0052 −0.0107 −0.0161 | 0.44 | 2.137 | 10 |
| 20 | Rb 49 | −0.0052 −0.0107 0.0161 | 0.32 | 1.389 | 11 |
| 21 | Rb 49 | −0.0124 0.0000 −0.0157 | 0.28 | 1.766 | 11 |
| 22 | Rb 57 | 0.0052 −0.0107 −0.0161 | 0.36 | 1.800 | 12 |
| 23 | Rb 57 | −0.0052 −0.0107 0.0161 | 0.36 | 1.778 | 10 |
| 24 | Rb 57 | −0.0124 0.0000 −0.0157 | 0.51 | 2.589 | 10 |
| 25 | Rb 65 | 0.0052 −0.0107 −0.0161 | 0.29 | 0.971 | 11 |
| 26 | Rb 65 | −0.0052 −0.0107 0.0161 | 0.38 | 1.992 | 10 |
| 27 | Rb 65 | −0.0124 0.0000 −0.0157 | 0.32 | 1.276 | 10 |
| 28 | Tl 73 | 0.0052 −0.0107 −0.0161 | 1.74 | 8.700 | 10 |
| 29 | Tl 73 | −0.0052 −0.0107 0.0161 | 2.27 | 11.323 | 11 |
| 30 | Tl 73 | −0.0124 0.0000 −0.0157 | 1.85 | 9.250 | 10 |
| 31 | Tl 77 | 0.0052 −0.0107 −0.0161 | 1.76 | 8.763 | 11 |
| 32 | Tl 77 | −0.0052 −0.0107 0.0161 | 1.63 | 8.140 | 11 |
| 33 | Tl 77 | −0.0124 0.0000 −0.0157 | 1.87 | 9.325 | 11 |
| 34 | Cl 1 | −0.0052 0.0107 0.0161 | 0.81 | 4.254 | 10 |
| 35 | Cl 1 | 0.0052 0.0107 −0.0161 | 0.36 | 1.440 | 11 |
| 36 | Cl 1 | 0.0124 0.0000 0.0157 | 0.77 | 4.731 | 11 |
| 37 | Cl 9 | −0.0052 0.0107 0.0161 | 0.29 | 1.512 | 10 |
| 38 | Cl 9 | 0.0052 0.0107 −0.0161 | 0.88 | 3.327 | 10 |
| 39 | Cl 9 | 0.0124 0.0000 0.0157 | 0.50 | 2.087 | 10 |
| 40 | Cl 17 | −0.0052 0.0107 0.0161 | 0.60 | 3.700 | 11 |
| 41 | Cl 17 | 0.0052 0.0107 −0.0161 | 0.93 | 4.174 | 11 |
| 42 | Cl 17 | 0.0124 0.0000 0.0157 | 0.52 | 2.079 | 10 |
| 43 | Cl 25 | −0.0052 0.0107 0.0161 | 0.83 | 4.871 | 11 |
| 44 | Cl 25 | 0.0052 0.0107 −0.0161 | 0.74 | 3.262 | 10 |
| 45 | Cl 25 | 0.0124 0.0000 0.0157 | 0.58 | 3.236 | 11 |
| 46 | Cl 33 | −0.0052 0.0107 0.0161 | 0.74 | 3.418 | 11 |
| 47 | Cl 33 | 0.0052 0.0107 −0.0161 | 0.30 | 1.501 | 10 |
| 48 | Cl 33 | 0.0124 0.0000 0.0157 | 0.77 | 3.592 | 10 |
| 49 | Cl 41 | −0.0052 0.0107 0.0161 | 0.55 | 3.386 | 10 |
| 50 | Cl 41 | 0.0052 0.0107 −0.0161 | 0.25 | 1.560 | 10 |
| 51 | Cl 41 | 0.0124 0.0000 0.0157 | 0.38 | 2.486 | 11 |
| 52 | Rb 49 | −0.0052 0.0107 0.0161 | 0.43 | 2.197 | 10 |
| 53 | Rb 49 | 0.0052 0.0107 −0.0161 | 0.24 | 1.369 | 10 |
| 54 | Rb 49 | 0.0124 0.0000 0.0157 | 0.43 | 1.711 | 12 |
| 55 | Rb 57 | −0.0052 0.0107 0.0161 | 0.36 | 1.784 | 12 |
| 56 | Rb 57 | 0.0052 0.0107 −0.0161 | 0.37 | 1.804 | 11 |
| 57 | Rb 57 | 0.0124 0.0000 0.0157 | 0.53 | 2.535 | 11 |
| 58 | Rb 65 | −0.0052 0.0107 0.0161 | 0.11 | 0.971 | 11 |
| 59 | Rb 65 | 0.0052 0.0107 −0.0161 | 0.42 | 2.001 | 12 |
| 60 | Rb 65 | 0.0124 0.0000 0.0157 | 0.19 | 1.244 | 11 |
| 61 | Tl 73 | −0.0052 0.0107 0.0161 | 1.74 | 8.684 | 12 |
| 62 | Tl 73 | 0.0052 0.0107 −0.0161 | 2.27 | 11.339 | 10 |
| 63 | Tl 73 | 0.0124 0.0000 0.0157 | 1.85 | 9.239 | 11 |
| 64 | Tl 77 | −0.0052 0.0107 0.0161 | 1.76 | 8.754 | 11 |
| 65 | Tl 77 | 0.0052 0.0107 −0.0161 | 1.63 | 8.161 | 10 |
| 66 | Tl 77 | 0.0124 0.0000 0.0157 | 1.87 | 9.338 | 10 |

## The run that the report quotes

```
DAV:   4    -0.122176414809E+04   -0.12000E-01   -0.49133E-02  1520   0.702E-01    0.459E+00
DAV:   5    -0.122176550760E+04   -0.13595E-02   -0.80058E-03  1568   0.283E-01    0.332E+00
DAV:   6    -0.122176537508E+04    0.13253E-03   -0.34739E-03  1616   0.162E-01    0.723E-01
DAV:   7    -0.122176539543E+04   -0.20356E-04   -0.51681E-04  1576   0.678E-02    0.602E-01
DAV:   8    -0.122176538508E+04    0.10352E-04   -0.26994E-04  1472   0.442E-02    0.266E-01
DAV:   9    -0.122176538697E+04   -0.18878E-05   -0.46754E-05  1224   0.168E-02    0.157E-01
DAV:  10    -0.122176538802E+04   -0.10461E-05   -0.18878E-05   944   0.111E-02
   1 F= -.12217654E+04 E0= -.12217654E+04  d E =-.228982E-11
```

```
  FREE ENERGIE OF THE ION-ELECTRON SYSTEM (eV)
  ---------------------------------------------------
  free  energy   TOTEN  =     -1221.76538802 eV

  energy  without entropy=    -1221.76538802  energy(sigma->0) =    -1221.76538802
 POSITION                                       TOTAL-FORCE (eV/Angst)
 -----------------------------------------------------------------------------------
     -5.48852     -6.37068      1.78154         0.008677      0.001492      0.008483
     -1.69493     -6.37068    -10.03741         0.007591     -0.002255      0.007987
     -5.80673    -10.30761     -7.69013        -0.033224      0.040104     -0.054232
     -5.80673     -2.43376     -7.69013        -0.008221     -0.002171     -0.006502
     -7.70352     -9.37701     -1.78065        -0.007508      0.003979     -0.004216
     -3.90993     -9.37701    -13.59961        -0.008573      0.000142     -0.004768
     -3.59172    -13.31394     -4.12793        -0.014292      0.039954     -0.038513
     -3.59172     -5.44009     -4.12793         0.008068      0.000306      0.006309
     -2.04589     -5.52025      0.07555        -0.011889     -0.009793      0.004268
     -2.04589    -13.39410      0.07555        -0.010094     -0.008839      0.005235
     -9.24936     -9.45718     -5.98414         0.011900     -0.008269     -0.005310
     -5.45577     -9.45718    -17.80309         0.010455     -0.010135     -0.004173
     -7.35256     -2.35360    -11.89361         0.010941      0.009193     -0.003194
     -7.35256    -10.22744    -11.89361         0.012683      0.010119     -0.002230
     -3.94268     -6.29052      5.98503        -0.010960      0.010680      0.002092
     -0.14909     -6.29052     -5.83392        -0.012289      0.008758      0.003201
     -8.68624     -7.86357      1.46111        -0.012141      0.004244      0.003278
     -4.89265     -7.86357    -10.35785        -0.014818      0.001569      0.006859
     -2.60900    -11.80050     -7.36969         0.067375      0.005716     -0.045927
     -2.60900     -3.92665     -7.36969         0.012661      0.002648     -0.003694
     -4.50580     -7.88412     -1.46021         0.013445     -0.002595     -0.003561
     -0.71221     -7.88412    -13.27917         0.010764     -0.005219     -0.000016
     -6.78945    -11.82105     -4.44837         0.038048     -0.000456     -0.037122
     -6.78945     -3.94720     -4.44837        -0.012891     -0.004070      0.003124
    -10.11328    -10.70847     -9.54512        -0.002281      0.004936      0.008036
    -10.11328     -2.83462     -9.54512        -0.003926      0.003712      0.008068
     -1.18196     -6.77155      3.63654         0.003799      0.004492     -0.008544
      2.61163     -6.77155     -8.18242         0.002802      0.003677     -0.007668
      0.71483    -12.91307     -2.27294         0.004281     -0.003162     -0.006855
      0.71483     -5.03922     -2.27294         0.002578     -0.004371     -0.006792
    -12.01008     -8.97615     -3.63565        -0.002806     -0.003598      0.006453
     -8.21649     -8.97615    -15.45460        -0.003814     -0.004455      0.007280
      0.29821     -9.51765     -7.16960        -0.004791     -0.005074     -0.004243
     -3.49538     -9.51765      4.64936        -0.001652     -0.002769     -0.002980
     -7.79987    -13.45457    -10.55794         0.002835     -0.002058      0.003131
     -7.79987     -5.58072    -10.55794         0.002119     -0.004096      0.003575
     -5.90307     -6.23005    -16.46742        -0.001059      0.000740      0.001259
     -9.69666     -6.23005     -4.64846         0.001993      0.003118      0.002521
     -1.59858    -10.16697     -1.26012        -0.000809      0.003842     -0.002266
     -1.59858     -2.29312     -1.26012        -0.001608      0.001831     -0.001800
     -3.80398     -9.63127     -4.63780         0.009345      0.018086     -0.000791
     -3.80398     -1.75742     -4.63780         0.005278      0.005431      0.002647
     -3.69768     -5.69434    -13.08974        -0.006238      0.005657     -0.000274
     -7.49127     -5.69434     -1.27078        -0.005610      0.009661     -0.002757
     -5.59447    -13.99028     -7.18026        -0.001697      0.001466     -0.007946
     -5.59447     -6.11643     -7.18026        -0.005913     -0.011529     -0.004504
     -1.90718    -10.05335    -10.54728         0.004898     -0.011277      0.006883
     -5.70077    -10.05335      1.27168         0.005586     -0.007245      0.004393
     -3.42119     -4.44747      3.10506         0.001706      0.001165     -0.003828
      0.37240     -4.44747     -8.71389        -0.002376      0.001976     -0.002450
     -7.87406     -8.38440     -9.01365        -0.001369      0.005274      0.000095
     -7.87406     -0.51055     -9.01365         0.002988      0.002435      0.002552
     -9.77085    -11.30022     -3.10417         0.006478     -0.002667      0.000554
     -5.97726    -11.30022    -14.92312         0.002435     -0.001842      0.002023
     -1.52439    -15.23715     -2.80441        -0.006232      0.001439     -0.004091
     -1.52439     -7.36330     -2.80441        -0.001885     -0.001553     -0.001726
      0.94564     -8.42135    -10.43927        -0.000143      0.000615     -0.000896
     -2.84795     -8.42135      1.37968        -0.000677     -0.000788     -0.000338
     -8.44729    -12.35827     -7.28827        -0.000417     -0.003808      0.005264
     -8.44729     -4.48442     -7.28827         0.000361      0.000279      0.000146
     -6.55050     -7.32635    -13.19774         0.001177      0.000959     -0.001005
    -10.34409     -7.32635     -1.37879         0.000373     -0.000334     -0.000337
     -0.95116    -11.26327     -4.52979        -0.001434     -0.003289      0.005550
     -0.95116     -3.38942     -4.52979        -0.000551      0.000785      0.000265
     -2.90848     -8.26135     -7.58175         0.005038      0.011332      0.001647
     -6.70206     -8.26135      4.23721        -0.000667      0.002564      0.005269
     -4.59318    -12.19828    -10.14579        -0.001482     -0.001569     -0.011555
     -4.59318     -4.32443    -10.14579        -0.000354      0.003697     -0.004170
     -2.69639     -7.48634    -16.05527         0.003630      0.004839     -0.005096
     -6.48997     -7.48634     -4.23631        -0.001839     -0.003550     -0.001398
     -4.80527    -11.42327     -1.67227        -0.000006     -0.007680     -0.004633
     -4.80527     -3.54942     -1.67227         0.000990     -0.002513      0.002569
     -4.69406    -11.80006     -5.92511        -0.067196     -0.106444      0.189582
     -4.69923     -3.93692     -5.90903         0.001171      0.004534      0.001988
     -6.59602     -7.87385      0.00045        -0.002631     -0.004643     -0.002884
     -2.80243     -7.87385    -11.81851         0.002822      0.005118     -0.007604
      0.00000     -3.93692      0.00000         0.000103      0.001355     -0.001846
     -0.00000    -11.81077      0.00000        -0.003045     -0.002278     -0.002182
     -1.89679     -7.87385      5.90948        -0.000259     -0.001067      0.001296
      1.89679     -7.87385     -5.90948         0.004277      0.003537      0.003030
 -----------------------------------------------------------------------------------
    total drift:                               -0.000156      0.000256     -0.000299
```

## Frequencies at the wave vectors that the supercell holds, in THz

(0.500, 0.500, 0.500): 0.65 0.65 0.93 0.93 0.98 0.98 1.08 1.08 1.13 1.13 1.18 1.18 1.23 1.23 1.35 1.35 1.39 1.39 1.48 1.48 1.53 1.53 1.63 1.63 1.63 1.63 1.69 1.69 1.75 1.75 1.88 1.88 1.95 1.95 2.05 2.05 2.12 2.12 2.24 2.24 2.28 2.28 2.34 2.34 2.48 2.48 2.55 2.55 2.62 2.62 2.68 2.68 2.74 2.74 2.82 2.82 2.86 2.86 2.88 2.88 3.03 3.03 3.10 3.10 3.14 3.14 3.29 3.29 3.36 3.36 3.61 3.61 3.69 3.69 3.78 3.78 3.88 3.88 3.92 3.92 3.98 3.98 4.11 4.11 4.26 4.26 4.33 4.33 4.48 4.48 4.49 4.49 4.55 4.55 4.66 4.66 4.87 4.87 5.45 5.45 5.62 5.62 5.87 5.87 6.31 6.31 6.48 6.48 6.81 6.81 7.21 7.21 7.46 7.46 7.56 7.56 7.96 7.96 7.97 7.97

Further known sources of error: the electrons' incomplete convergence; the phonons' missing dipole–dipole term.
